# More states and competing phases in DFT: Na3LiGa2Cu3Ag3I12

DFT here is VASP in r²SCAN+rVV10.

S2, as DFT relaxed it:
Pm; a 6.318, b 4.392, c 26.762, α 90.0, β 92.5, γ 90.0
Na 1b 0.288 0.500 0.966
Na 1b 0.319 0.500 0.138
Na 1a 0.804 0.000 0.044
Li 1a 0.855 0.000 0.205
Ga 1b 0.241 0.500 0.330
Ga 1a 0.564 0.000 0.342
Cu 1a 0.418 0.000 0.623
Cu 1b 0.930 0.500 0.695
Cu 1a 0.384 0.000 0.459
Ag 1a 0.432 0.000 0.781
Ag 1b 0.888 0.500 0.535
Ag 1b 0.958 0.500 0.866
I 1a 0.176 0.000 0.542
I 1b 0.779 0.500 0.961
I 1b 0.645 0.500 0.623
I 1b 0.720 0.500 0.777
I 1a 0.158 0.000 0.695
I 1a 0.257 0.000 0.875
I 1a 0.304 0.000 0.050
I 1b 0.602 0.500 0.451
I 1b 0.817 0.500 0.131
I 1b 0.830 0.500 0.281
I 1a 0.322 0.000 0.223
I 1a 0.068 0.000 0.393
Na has 6 I at 3.11–3.27 Å; Li has 6 I at 2.95–3.42 Å; Ga has 3 or 7 I at 2.86–3.65 Å; Cu has 4 I at 2.59–2.63 Å; Ag has 4 I at 2.76–2.90 Å.

The relaxation of S2 on the coarser k-mesh, printed by the script:
step   energy/eV  volume/Å³  force/(eV/Å)  pressure/GPa  cycles
   1  -430.52258    740.796        0.1919         0.133      21
   2   -430.5048    726.077        0.1948         0.625      15
   3  -430.55896     741.59        0.0855         0.002      14
   4  -430.57056    739.567        0.0556         0.043      32
   5  -430.57507    739.774         0.042         0.057      19
   6  -430.57893    741.911          0.03        -0.019      29

VASP's OSZICAR for S2, on the final 5×4×1 k-mesh:
       N       E                     dE             d eps       ncg     rms          rms(c)
DAV:   1    -0.430955615150E+03   -0.43096E+03   -0.75376E+00  3704   0.173E+01    0.586E+00
DAV:   2    -0.430752557644E+03    0.20306E+00   -0.25311E+00  3760   0.193E+01    0.462E+00
DAV:   3    -0.430744496965E+03    0.80607E-02   -0.63168E-01  4424   0.629E+00    0.311E+00
DAV:   4    -0.430750983131E+03   -0.64862E-02   -0.10703E-01  4552   0.155E+00    0.267E+00
DAV:   5    -0.430754119163E+03   -0.31360E-02   -0.27704E-02  4616   0.145E+00    0.224E+00
DAV:   6    -0.430756281268E+03   -0.21621E-02   -0.47114E-02  4592   0.191E+00    0.166E+00
DAV:   7    -0.430753638533E+03    0.26427E-02   -0.21650E-02  4480   0.131E+00    0.896E-01
DAV:   8    -0.430755299111E+03   -0.16606E-02   -0.14525E-02  4560   0.508E-01    0.142E+00
DAV:   9    -0.430755746278E+03   -0.44717E-03   -0.62088E-03  4352   0.572E-01    0.308E+00
DAV:  10    -0.430755211345E+03    0.53493E-03   -0.53039E-03  4160   0.511E-01    0.367E-01
DAV:  11    -0.430755034769E+03    0.17658E-03   -0.23743E-03  4272   0.322E-01    0.330E-01
DAV:  12    -0.430755047793E+03   -0.13024E-04   -0.45065E-04  3760   0.709E-02    0.364E-01
DAV:  13    -0.430755068507E+03   -0.20714E-04   -0.10943E-04  3664   0.289E-02    0.457E-01
DAV:  14    -0.430755275477E+03   -0.20697E-03   -0.90684E-05  3536   0.523E-02    0.877E-01
DAV:  15    -0.430755150419E+03    0.12506E-03   -0.25487E-05  2856   0.332E-02    0.667E-01
DAV:  16    -0.430755080140E+03    0.70279E-04   -0.13919E-05  2432   0.278E-02    0.484E-01
DAV:  17    -0.430755044789E+03    0.35352E-04   -0.10542E-05  2112   0.165E-02    0.394E-01
DAV:  18    -0.430754986959E+03    0.57830E-04   -0.94141E-06  2152   0.192E-02    0.263E-01
DAV:  19    -0.430754961612E+03    0.25346E-04   -0.45661E-06  1808   0.110E-02    0.197E-01
DAV:  20    -0.430754929054E+03    0.32558E-04   -0.45978E-06  1784   0.120E-02    0.115E-01
DAV:  21    -0.430754897066E+03    0.31988E-04   -0.97195E-06  2000   0.923E-03    0.168E-02
DAV:  22    -0.430754897506E+03   -0.43979E-06   -0.23332E-06  1664   0.982E-03
   1 F= -.43075490E+03 E0= -.43075490E+03  d E =-.337069E-52

S4, as DFT relaxed it:
Pm; a 6.367, b 4.395, c 26.541, α 90.0, β 92.3, γ 90.0
Na 1b 0.303 0.500 0.963
Na 1b 0.325 0.500 0.136
Na 1a 0.813 0.000 0.043
Li 1a 0.862 0.000 0.205
Ga 1b 0.227 0.500 0.332
Ga 1a 0.541 0.000 0.337
Cu 1a 0.456 0.000 0.787
Cu 1a 0.420 0.000 0.624
Cu 1a 0.371 0.000 0.461
Ag 1b 0.886 0.500 0.529
Ag 1b 0.934 0.500 0.698
Ag 1b 0.968 0.500 0.864
I 1a 0.166 0.000 0.544
I 1b 0.791 0.500 0.960
I 1b 0.640 0.500 0.618
I 1b 0.678 0.500 0.784
I 1a 0.213 0.000 0.706
I 1a 0.259 0.000 0.870
I 1a 0.312 0.000 0.048
I 1b 0.586 0.500 0.449
I 1b 0.823 0.500 0.131
I 1b 0.822 0.500 0.281
I 1a 0.319 0.000 0.222
I 1a 0.057 0.000 0.395
Na has 6 I at 3.10–3.30 Å; Li has 6 I at 2.92–3.50 Å; Ga has 3 or 7 I at 2.87–3.69 Å; Cu has 4 I at 2.59–2.62 Å; Ag has 4 I at 2.75–2.88 Å.

The relaxation of S4 on the coarser k-mesh, printed by the script:
step   energy/eV  volume/Å³  force/(eV/Å)  pressure/GPa  cycles
   1  -430.52389    742.838        0.1929          0.13      21
   2  -430.50272    728.079        0.1975         0.616      17
   3  -430.55697    743.801         0.086        -0.016      14
   4  -430.56691    741.928        0.0579         0.104      22
   5  -430.57262    743.912        0.0562        -0.013      31
   6  -430.57743    743.955        0.0443        -0.044       6
   7  -430.58106    744.189         0.024        -0.123      30
   8  -430.58141    742.338        0.0242         0.082      14
   9   -430.5818    743.579        0.0332         0.192      14
  10  -430.57998    747.388        0.0438        -0.108      15
  11  -430.58218    746.328        0.0228        -0.166      14
  12   -430.5808    742.061        0.0212        -0.033      13

VASP's OSZICAR for S4, on the final 5×4×1 k-mesh:
       N       E                     dE             d eps       ncg     rms          rms(c)
DAV:   1    -0.430960707946E+03   -0.43096E+03   -0.76949E+00  3784   0.179E+01    0.603E+00
DAV:   2    -0.430744895748E+03    0.21581E+00   -0.26442E+00  3784   0.193E+01    0.477E+00
DAV:   3    -0.430741675627E+03    0.32201E-02   -0.65240E-01  4408   0.627E+00    0.313E+00
DAV:   4    -0.430746865677E+03   -0.51900E-02   -0.10298E-01  4544   0.175E+00    0.264E+00
DAV:   5    -0.430749767895E+03   -0.29022E-02   -0.24390E-02  4872   0.120E+00    0.220E+00
DAV:   6    -0.430752255374E+03   -0.24875E-02   -0.52597E-02  4616   0.168E+00    0.182E+00
DAV:   7    -0.430749863745E+03    0.23916E-02   -0.15190E-02  4408   0.121E+00    0.107E+00
DAV:   8    -0.430751689102E+03   -0.18254E-02   -0.89304E-03  4416   0.484E-01    0.182E+00
DAV:   9    -0.430751742364E+03   -0.53262E-04   -0.24019E-03  4160   0.357E-01    0.285E+00
DAV:  10    -0.430752044719E+03   -0.30235E-03   -0.57843E-04  3832   0.102E-01    0.254E+00
DAV:  11    -0.430751085169E+03    0.95955E-03   -0.33021E-03  4472   0.447E-01    0.542E-01
DAV:  12    -0.430750937414E+03    0.14775E-03   -0.80677E-04  3640   0.953E-02    0.136E-01
DAV:  13    -0.430751293427E+03   -0.35601E-03   -0.25240E-04  4216   0.141E-01    0.783E-01
DAV:  14    -0.430751440869E+03   -0.14744E-03   -0.12262E-04  3784   0.441E-02    0.110E+00
DAV:  15    -0.430751303778E+03    0.13709E-03   -0.47353E-05  3400   0.950E-02    0.859E-01
DAV:  16    -0.430751038493E+03    0.26528E-03   -0.14559E-04  4296   0.802E-02    0.250E-01
DAV:  17    -0.430751034014E+03    0.44790E-05   -0.13938E-05  2440   0.454E-02
   1 F= -.43075103E+03 E0= -.43075103E+03  d E =-.189938E-22

S7, as DFT relaxed it:
P1; a 4.361, b 6.337, c 26.500, α 87.5, β 89.9, γ 90.0
Na 0.536 0.285 0.047
Na 0.540 0.315 0.873
Na 0.041 0.802 0.965
Li 0.040 0.810 0.799
Ga 0.539 0.312 0.693
Ga 0.043 0.648 0.647
Cu 0.035 0.434 0.225
Cu 0.034 0.407 0.375
Cu 0.535 0.921 0.303
Ag 0.534 0.866 0.468
Ag 0.535 0.949 0.146
Ag 0.539 0.187 0.541
I 0.035 0.169 0.458
I 0.539 0.776 0.049
I 0.535 0.639 0.378
I 0.535 0.665 0.228
I 0.035 0.154 0.300
I 0.036 0.247 0.140
I 0.038 0.301 0.961
I 0.541 0.629 0.558
I 0.540 0.816 0.877
I 0.540 0.861 0.727
I 0.040 0.345 0.785
I 0.041 0.101 0.614
Na has 6 I at 3.11–3.30 Å; Li has 6 I at 2.91–3.39 Å; Ga has 5 I at 2.96–3.36 Å; Cu has 4 I at 2.60–2.63 Å; Ag has 4 or 5 I at 2.77–3.11 Å.

The relaxation of S7 on the coarser k-mesh, printed by the script:
step   energy/eV  volume/Å³  force/(eV/Å)  pressure/GPa  cycles
   1  -430.49924    731.914        0.2588          0.17      22
   2   -430.4809    717.371        0.2643         0.677      17
   3  -430.54476    731.488        0.0925         0.007      14
   4  -430.54797    730.048        0.0454         0.062      16
   5  -430.55014    731.751        0.0202        -0.004      17

VASP's OSZICAR for S7, on the final 5×4×1 k-mesh:
       N       E                     dE             d eps       ncg     rms          rms(c)
DAV:   1    -0.430925231500E+03   -0.43093E+03   -0.74714E+00  4512   0.196E+01    0.538E+00
DAV:   2    -0.430732954755E+03    0.19228E+00   -0.23608E+00  4552   0.180E+01    0.446E+00
DAV:   3    -0.430734790697E+03   -0.18359E-02   -0.57071E-01  5240   0.572E+00    0.331E+00
DAV:   4    -0.430737333325E+03   -0.25426E-02   -0.93652E-02  5688   0.168E+00    0.295E+00
DAV:   5    -0.430743203947E+03   -0.58706E-02   -0.30183E-02  5072   0.166E+00    0.251E+00
DAV:   6    -0.430744555457E+03   -0.13515E-02   -0.89163E-02  5392   0.280E+00    0.160E+00
DAV:   7    -0.430741226092E+03    0.33294E-02   -0.32255E-02  5232   0.186E+00    0.688E-01
DAV:   8    -0.430741082054E+03    0.14404E-03   -0.20595E-02  5256   0.111E+00    0.942E-01
DAV:   9    -0.430741876300E+03   -0.79425E-03   -0.50308E-03  5352   0.299E-01    0.180E+00
DAV:  10    -0.430742078653E+03   -0.20235E-03   -0.16493E-03  5456   0.261E-01    0.177E+00
DAV:  11    -0.430741526734E+03    0.55192E-03   -0.12492E-03  5104   0.390E-01    0.593E-01
DAV:  12    -0.430741738544E+03   -0.21181E-03   -0.33562E-04  4672   0.187E-01    0.100E+00
DAV:  13    -0.430741690025E+03    0.48519E-04   -0.10518E-04  4592   0.302E-02    0.965E-01
DAV:  14    -0.430741671540E+03    0.18485E-04   -0.20278E-05  3208   0.181E-02    0.945E-01
DAV:  15    -0.430741606450E+03    0.65090E-04   -0.10589E-05  2800   0.379E-02    0.828E-01
DAV:  16    -0.430741290676E+03    0.31577E-03   -0.11377E-04  4346   0.432E-02    0.794E-02
DAV:  17    -0.430741306511E+03   -0.15835E-04   -0.15702E-05  2912   0.203E-02    0.871E-02
DAV:  18    -0.430741305514E+03    0.99735E-06   -0.32623E-06  1996   0.228E-02
   1 F= -.43074131E+03 E0= -.43074131E+03  d E =-.822978E-49

S9, as DFT relaxed it:
P1; a 4.367, b 6.336, c 26.527, α 92.7, β 90.0, γ 90.0
Na 0.460 0.703 0.047
Na 0.459 0.668 0.873
Na 0.959 0.186 0.965
Li 0.959 0.140 0.799
Ga 0.457 0.689 0.694
Ga 0.955 0.351 0.647
Cu 0.962 0.558 0.225
Cu 0.963 0.587 0.376
Cu 0.462 0.072 0.304
Ag 0.462 0.128 0.468
Ag 0.461 0.042 0.146
Ag 0.458 0.809 0.541
I 0.961 0.826 0.458
I 0.459 0.212 0.050
I 0.462 0.355 0.379
I 0.462 0.327 0.229
I 0.962 0.839 0.301
I 0.961 0.744 0.140
I 0.959 0.686 0.961
I 0.457 0.367 0.559
I 0.459 0.170 0.878
I 0.458 0.140 0.727
I 0.958 0.656 0.786
I 0.957 0.897 0.614
Na has 6 I at 3.11–3.30 Å; Li has 6 I at 2.91–3.31 Å; Ga has 5 I at 2.95–3.37 Å; Cu has 4 I at 2.60–2.64 Å; Ag has 4 or 5 I at 2.77–3.12 Å.

The relaxation of S9 on the coarser k-mesh, printed by the script:
step   energy/eV  volume/Å³  force/(eV/Å)  pressure/GPa  cycles
   1  -430.49732    731.716        0.2597          0.17      23
   2  -430.47753    717.177        0.2659         0.673      16
   3  -430.54467    731.183        0.0783          0.01      15
   4  -430.54783     730.94        0.0309         0.084      15
   5  -430.54872    733.171        0.0122        -0.003      15

VASP's OSZICAR for S9, on the final 5×4×1 k-mesh:
DAV:  31    -0.430770908889E+03   -0.10199E-04   -0.73302E-05  3888   0.606E-02    0.416E+00
DAV:  32    -0.430770608296E+03    0.30059E-03   -0.58727E-05  4432   0.340E-02    0.410E+00
DAV:  33    -0.430769246944E+03    0.13614E-02   -0.15726E-04  5192   0.104E-01    0.389E+00
DAV:  34    -0.430767836577E+03    0.14104E-02   -0.21892E-04  5264   0.113E-01    0.384E+00
DAV:  35    -0.430766951622E+03    0.88495E-03   -0.78281E-05  4344   0.700E-02    0.378E+00
DAV:  36    -0.430765552944E+03    0.13987E-02   -0.10435E-04  4800   0.109E-01    0.369E+00
DAV:  37    -0.430761926984E+03    0.36260E-02   -0.53424E-04  5360   0.287E-01    0.344E+00
DAV:  38    -0.430761967686E+03   -0.40702E-04   -0.26631E-04  4224   0.605E-02    0.335E+00
DAV:  39    -0.430761019901E+03    0.94779E-03   -0.37742E-05  3504   0.867E-02    0.332E+00
DAV:  40    -0.430757340792E+03    0.36791E-02   -0.60681E-04  5032   0.302E-01    0.318E+00
DAV:  41    -0.430757356206E+03   -0.15415E-04   -0.34247E-04  3488   0.517E-02    0.314E+00
DAV:  42    -0.430757380479E+03   -0.24272E-04   -0.10709E-05  2712   0.183E-02    0.314E+00
DAV:  43    -0.430757093107E+03    0.28737E-03   -0.51754E-06  2296   0.326E-02    0.313E+00
DAV:  44    -0.430756393747E+03    0.69936E-03   -0.49772E-05  3984   0.780E-02    0.311E+00
DAV:  45    -0.430750971210E+03    0.54225E-02   -0.14674E-03  5280   0.551E-01    0.303E+00
DAV:  46    -0.430750453993E+03    0.51722E-03   -0.12682E-03  4496   0.101E-01    0.290E+00
DAV:  47    -0.430749694633E+03    0.75936E-03   -0.72702E-05  4552   0.999E-02    0.285E+00
DAV:  48    -0.430748960980E+03    0.73365E-03   -0.14338E-04  4712   0.975E-02    0.275E+00
DAV:  49    -0.430748185026E+03    0.77595E-03   -0.16661E-04  4976   0.892E-02    0.266E+00
DAV:  50    -0.430746665994E+03    0.15190E-02   -0.21828E-04  5096   0.197E-01    0.260E+00
DAV:  51    -0.430746227741E+03    0.43825E-03   -0.24568E-04  4448   0.687E-02    0.253E+00
DAV:  52    -0.430738238082E+03    0.79897E-02   -0.44184E-02  5344   0.321E+00    0.342E+00
DAV:  53    -0.430740334871E+03   -0.20968E-02   -0.28842E-02  4584   0.558E-01    0.298E+00
DAV:  54    -0.430739400859E+03    0.93401E-03   -0.11296E-03  5304   0.482E-01    0.268E+00
DAV:  55    -0.430739262930E+03    0.13793E-03   -0.14897E-03  5040   0.131E-01    0.216E+00
DAV:  56    -0.430739001277E+03    0.26165E-03   -0.62043E-04  5504   0.212E-01    0.161E+00
DAV:  57    -0.430742449363E+03   -0.34481E-02   -0.13835E-02  5336   0.177E+00    0.151E+00
DAV:  58    -0.430743722747E+03   -0.12734E-02   -0.99225E-03  4272   0.274E-01    0.178E+00
DAV:  59    -0.430743195903E+03    0.52684E-03   -0.41448E-04  5112   0.120E-01    0.182E+00
DAV:  60    -0.430742942613E+03    0.25329E-03   -0.16816E-04  5040   0.113E-01    0.164E+00
DAV:  61    -0.430742250873E+03    0.69174E-03   -0.21090E-04  5128   0.181E-01    0.144E+00
DAV:  62    -0.430741590261E+03    0.66061E-03   -0.32333E-04  5224   0.140E-01    0.122E+00
DAV:  63    -0.430741674158E+03   -0.83897E-04   -0.35128E-05  3320   0.262E-02    0.122E+00
DAV:  64    -0.430741821495E+03   -0.14734E-03   -0.16278E-05  2960   0.673E-02    0.126E+00
DAV:  65    -0.430742035131E+03   -0.21364E-03   -0.97093E-05  5080   0.101E-01    0.130E+00
DAV:  66    -0.430742053656E+03   -0.18525E-04   -0.31961E-05  2968   0.243E-02    0.131E+00
DAV:  67    -0.430742001215E+03    0.52441E-04   -0.24086E-06  1762   0.175E-02    0.128E+00
DAV:  68    -0.430741980899E+03    0.20316E-04   -0.22697E-06  1742   0.116E-02    0.126E+00
DAV:  69    -0.430741866194E+03    0.11471E-03   -0.11739E-05  2222   0.232E-02    0.120E+00
DAV:  70    -0.430741831489E+03    0.34705E-04   -0.16087E-05  2678   0.247E-02    0.118E+00
DAV:  71    -0.430741766155E+03    0.65333E-04   -0.81265E-06  2054   0.225E-02    0.116E+00
DAV:  72    -0.430741753571E+03    0.12584E-04   -0.43790E-06  1750   0.147E-02    0.116E+00
DAV:  73    -0.430741740546E+03    0.13025E-04   -0.26820E-06  1730   0.121E-02    0.115E+00
DAV:  74    -0.430741680926E+03    0.59620E-04   -0.24803E-06  1750   0.170E-02    0.114E+00
DAV:  75    -0.430741549677E+03    0.13125E-03   -0.90241E-06  2162   0.345E-02    0.111E+00
DAV:  76    -0.430741433410E+03    0.11627E-03   -0.29133E-05  2598   0.323E-02    0.108E+00
DAV:  77    -0.430741497541E+03   -0.64131E-04   -0.85604E-06  1982   0.245E-02    0.108E+00
DAV:  78    -0.430741490153E+03    0.73873E-05   -0.25417E-06  1724   0.104E-02    0.108E+00
DAV:  79    -0.430741507832E+03   -0.17679E-04   -0.16912E-06  1712   0.125E-02    0.107E+00
DAV:  80    -0.430741439335E+03    0.68497E-04   -0.48006E-06  1706   0.346E-02    0.105E+00
DAV:  81    -0.430741330949E+03    0.10839E-03   -0.11598E-05  2250   0.383E-02    0.101E+00
DAV:  82    -0.430740124635E+03    0.12063E-02   -0.13786E-03  4800   0.487E-01    0.554E-01
DAV:  83    -0.430740098009E+03    0.26626E-04   -0.73063E-04  4616   0.856E-02    0.471E-01
DAV:  84    -0.430739995056E+03    0.10295E-03   -0.33518E-05  3288   0.660E-02    0.464E-01
DAV:  85    -0.430739725882E+03    0.26917E-03   -0.11089E-04  4616   0.114E-01    0.416E-01
DAV:  86    -0.430739585882E+03    0.14000E-03   -0.12000E-04  4936   0.821E-02    0.352E-01
DAV:  87    -0.430739287001E+03    0.29888E-03   -0.21951E-04  4712   0.196E-01    0.293E-01
DAV:  88    -0.430739192143E+03    0.94858E-04   -0.22692E-04  4672   0.872E-02    0.259E-01
DAV:  89    -0.430739191030E+03    0.11128E-05   -0.51797E-06  1872   0.211E-02
   1 F= -.43073919E+03 E0= -.43073919E+03  d E =-.260875E-38

S11, as DFT relaxed it:
P1; a 4.378, b 6.395, c 26.347, α 87.5, β 89.9, γ 90.0
Na 0.541 0.281 0.048
Na 0.542 0.312 0.874
Na 0.043 0.801 0.967
Li 0.043 0.804 0.801
Ga 0.544 0.312 0.695
Ga 0.046 0.655 0.648
Cu 0.040 0.446 0.214
Cu 0.040 0.423 0.378
Cu 0.541 0.952 0.138
Ag 0.540 0.881 0.470
Ag 0.540 0.930 0.296
Ag 0.545 0.198 0.542
I 0.041 0.176 0.459
I 0.542 0.770 0.052
I 0.540 0.646 0.382
I 0.540 0.672 0.212
I 0.040 0.212 0.297
I 0.041 0.189 0.140
I 0.042 0.299 0.963
I 0.546 0.636 0.560
I 0.543 0.813 0.880
I 0.545 0.863 0.728
I 0.043 0.347 0.787
I 0.046 0.107 0.615
Na has 6 I at 3.13–3.30 Å; Li has 6 I at 2.91–3.47 Å; Ga has 5 I at 2.96–3.37 Å; Cu has 4 I at 2.58–2.66 Å; Ag has 4 or 5 I at 2.78–3.13 Å.

The relaxation of S11 on the coarser k-mesh, printed by the script:
step   energy/eV  volume/Å³  force/(eV/Å)  pressure/GPa  cycles
   1  -430.50855    736.184        0.2602         0.153      28
   2  -430.48696    721.556        0.2648          0.69      14
   3  -430.55643    736.514        0.0796          0.02      15
   4  -430.56003    736.898         0.028         0.011      16

VASP's OSZICAR for S11, on the final 5×4×1 k-mesh:
       N       E                     dE             d eps       ncg     rms          rms(c)
DAV:   1    -0.430944216060E+03   -0.43094E+03   -0.76673E+00  4560   0.185E+01    0.576E+00
DAV:   2    -0.430732960801E+03    0.21126E+00   -0.24830E+00  4496   0.188E+01    0.453E+00
DAV:   3    -0.430736503893E+03   -0.35431E-02   -0.61240E-01  5104   0.595E+00    0.312E+00
DAV:   4    -0.430741229742E+03   -0.47258E-02   -0.98519E-02  5672   0.163E+00    0.276E+00
DAV:   5    -0.430744501063E+03   -0.32713E-02   -0.21730E-02  5408   0.122E+00    0.231E+00
DAV:   6    -0.430747022720E+03   -0.25217E-02   -0.70208E-02  5720   0.174E+00    0.197E+00
DAV:   7    -0.430744601537E+03    0.24212E-02   -0.14772E-02  5008   0.121E+00    0.106E+00
DAV:   8    -0.430746031466E+03   -0.14299E-02   -0.75971E-03  5464   0.543E-01    0.183E+00
DAV:   9    -0.430746334079E+03   -0.30261E-03   -0.14894E-03  5208   0.175E-01    0.228E+00
DAV:  10    -0.430746440157E+03   -0.10608E-03   -0.33048E-04  4952   0.926E-02    0.234E+00
DAV:  11    -0.430746009809E+03    0.43035E-03   -0.70999E-04  5504   0.228E-01    0.151E+00
DAV:  12    -0.430745647624E+03    0.36218E-03   -0.37366E-04  5304   0.112E-01    0.777E-01
DAV:  13    -0.430745771082E+03   -0.12346E-03   -0.79766E-05  4488   0.780E-02    0.104E+00
DAV:  14    -0.430745720809E+03    0.50273E-04   -0.18578E-05  3248   0.181E-02    0.951E-01
DAV:  15    -0.430745660558E+03    0.60251E-04   -0.15689E-05  2864   0.438E-02    0.854E-01
DAV:  16    -0.430745373184E+03    0.28737E-03   -0.99925E-05  4736   0.744E-02    0.275E-01
DAV:  17    -0.430745322021E+03    0.51163E-04   -0.30315E-05  3472   0.307E-02    0.136E-01
DAV:  18    -0.430745340912E+03   -0.18891E-04   -0.70127E-06  2152   0.169E-02    0.160E-01
DAV:  19    -0.430745307154E+03    0.33758E-04   -0.59422E-06  2104   0.254E-02    0.796E-02
DAV:  20    -0.430745303940E+03    0.32140E-05   -0.43212E-06  1992   0.173E-02
   1 F= -.43074530E+03 E0= -.43074530E+03  d E =-.377329E-58

S16, as DFT relaxed it:
Pm; a 6.379, b 4.385, c 26.310, α 90.0, β 92.8, γ 90.0
Na 1b 0.295 0.500 0.707
Na 1a 0.810 0.000 0.800
Na 1a 0.780 0.000 0.626
Li 1b 0.296 0.500 0.874
Ga 1b 0.160 0.500 0.027
Ga 1a 0.815 0.000 0.979
Cu 1a 0.392 0.000 0.199
Cu 1a 0.418 0.000 0.368
Cu 1b 0.935 0.500 0.450
Ag 1b 0.916 0.500 0.296
Ag 1a 0.701 0.000 0.131
Ag 1a 0.446 0.000 0.525
I 1a 0.157 0.000 0.442
I 1b 0.613 0.500 0.057
I 1b 0.643 0.500 0.377
I 1b 0.624 0.500 0.211
I 1a 0.188 0.000 0.284
I 1a 0.144 0.000 0.119
I 1a 0.364 0.000 0.946
I 1b 0.742 0.500 0.534
I 1b 0.845 0.500 0.887
I 1b 0.795 0.500 0.712
I 1a 0.310 0.000 0.795
I 1a 0.270 0.000 0.622
Na has 6 I at 3.13–3.27 Å; Li has 6 I at 2.92–3.50 Å; Ga has 5 I at 2.96–3.37 Å; Cu has 4 I at 2.57–2.65 Å; Ag has 4 or 5 I at 2.78–3.09 Å.

The relaxation of S16 on the coarser k-mesh, printed by the script:
step   energy/eV  volume/Å³  force/(eV/Å)  pressure/GPa  cycles
   1  -430.48313    735.779         0.171         0.172      21
   2  -430.46783    721.157        0.1726          0.73      14
   3  -430.53956    735.021        0.0786         0.083      14
   4  -430.54624    734.252        0.0697         0.062      15
   5  -430.54961    734.996        0.0343        -0.015      17

VASP's OSZICAR for S16, on the final 5×4×1 k-mesh:
       N       E                     dE             d eps       ncg     rms          rms(c)
DAV:   1    -0.430944858101E+03   -0.43094E+03   -0.75711E+00  3896   0.194E+01    0.562E+00
DAV:   2    -0.430733309629E+03    0.21155E+00   -0.24238E+00  3816   0.192E+01    0.457E+00
DAV:   3    -0.430733451385E+03   -0.14176E-03   -0.63689E-01  4232   0.649E+00    0.318E+00
DAV:   4    -0.430738573361E+03   -0.51220E-02   -0.11153E-01  4608   0.176E+00    0.270E+00
DAV:   5    -0.430742865199E+03   -0.42918E-02   -0.30818E-02  4576   0.166E+00    0.223E+00
DAV:   6    -0.430744642370E+03   -0.17772E-02   -0.56358E-02  4592   0.204E+00    0.164E+00
DAV:   7    -0.430742348610E+03    0.22938E-02   -0.29642E-02  4496   0.161E+00    0.407E-01
DAV:   8    -0.430742955635E+03   -0.60703E-03   -0.15831E-02  4224   0.947E-01    0.803E-01
DAV:   9    -0.430743296086E+03   -0.34045E-03   -0.44342E-03  4296   0.188E-01    0.930E-01
DAV:  10    -0.430743272747E+03    0.23338E-04   -0.91644E-04  4240   0.939E-02    0.869E-01
DAV:  11    -0.430742590971E+03    0.68178E-03   -0.93448E-04  4152   0.304E-01    0.465E-01
DAV:  12    -0.430743607355E+03   -0.10164E-02   -0.20140E-03  4200   0.380E-01    0.871E-01
DAV:  13    -0.430743524170E+03    0.83185E-04   -0.61287E-04  3112   0.796E-02    0.691E-01
DAV:  14    -0.430743177800E+03    0.34637E-03   -0.54357E-05  3176   0.552E-02    0.301E-01
DAV:  15    -0.430742940521E+03    0.23728E-03   -0.15839E-04  4168   0.109E-01    0.404E-01
DAV:  16    -0.430742954917E+03   -0.14396E-04   -0.15010E-04  4280   0.795E-02    0.193E-01
DAV:  17    -0.430742950329E+03    0.45878E-05   -0.54572E-05  2936   0.713E-02
   1 F= -.43074295E+03 E0= -.43074295E+03  d E =-.718067E-27

S20, as DFT relaxed it:
Pm; a 6.342, b 4.369, c 52.958, α 90.0, β 92.8, γ 90.0
Na 1b 0.286 0.500 0.980
Na 1b 0.325 0.500 0.560
Na 1a 0.804 0.000 0.020
Na 1b 0.286 0.500 0.474
Na 1b 0.320 0.500 0.066
Na 1a 0.807 0.000 0.513
Li 1a 0.815 0.000 0.103
Li 1a 0.852 0.000 0.597
Ga 1b 0.309 0.500 0.650
Ga 1a 0.658 0.000 0.179
Ga 1b 0.321 0.500 0.156
Ga 1a 0.647 0.000 0.673
Cu 1a 0.450 0.000 0.390
Cu 1a 0.424 0.000 0.315
Cu 1b 0.925 0.500 0.852
Cu 1a 0.440 0.000 0.892
Cu 1b 0.935 0.500 0.352
Cu 1b 0.959 0.500 0.428
Ag 1b 0.880 0.500 0.269
Ag 1b 0.950 0.500 0.929
Ag 1b 0.189 0.500 0.726
Ag 1a 0.409 0.000 0.814
Ag 1b 0.875 0.500 0.762
Ag 1b 0.196 0.500 0.232
I 1a 0.177 0.000 0.767
I 1b 0.776 0.500 0.471
I 1b 0.654 0.500 0.314
I 1b 0.684 0.500 0.390
I 1a 0.151 0.000 0.855
I 1a 0.249 0.000 0.934
I 1a 0.306 0.000 0.516
I 1b 0.639 0.500 0.223
I 1b 0.820 0.500 0.064
I 1b 0.869 0.500 0.139
I 1a 0.341 0.000 0.604
I 1a 0.102 0.000 0.689
I 1a 0.182 0.000 0.274
I 1b 0.777 0.500 0.978
I 1b 0.692 0.500 0.810
I 1b 0.664 0.500 0.888
I 1a 0.169 0.000 0.352
I 1a 0.202 0.000 0.428
I 1a 0.304 0.000 0.022
I 1b 0.632 0.500 0.717
I 1b 0.824 0.500 0.557
I 1b 0.858 0.500 0.633
I 1a 0.352 0.000 0.110
I 1a 0.111 0.000 0.196
Na has 6 I at 3.12–3.28 Å; Li has 6 I at 2.90–3.40 Å; Ga has 5 I at 2.96–3.37 Å; Cu has 4 I at 2.58–2.67 Å; Ag has 4 or 5 I at 2.77–3.10 Å.

The relaxation of S20 on the coarser k-mesh, printed by the script:
step   energy/eV  volume/Å³  force/(eV/Å)  pressure/GPa  cycles
   1  -860.95927   1465.833        0.2582         0.174      25
   2  -860.92495   1436.705        0.2635         0.654      19
   3  -861.05466   1464.959        0.1129         0.047      16
   4  -861.06635   1465.618        0.0294         0.009      17

VASP's OSZICAR for S20, on the final 5×4×1 k-mesh:
       N       E                     dE             d eps       ncg     rms          rms(c)
DAV:   1    -0.861573869046E+03   -0.86157E+03   -0.13130E+01  6652   0.130E+01    0.697E+00
DAV:   2    -0.861402790104E+03    0.17108E+00   -0.18252E+00  7196   0.110E+01    0.545E+00
DAV:   3    -0.861428356681E+03   -0.25567E-01   -0.59894E-01  8180   0.445E+00    0.382E+00
DAV:   4    -0.861439431963E+03   -0.11075E-01   -0.14987E-01  8548   0.168E+00    0.301E+00
DAV:   5    -0.861442670593E+03   -0.32386E-02   -0.55465E-02  8532   0.146E+00    0.249E+00
DAV:   6    -0.861445530549E+03   -0.28600E-02   -0.66700E-02  8972   0.115E+00    0.235E+00
DAV:   7    -0.861445151638E+03    0.37891E-03   -0.42527E-02  8876   0.628E-01    0.984E-01
DAV:   8    -0.861447923742E+03   -0.27721E-02   -0.19441E-02  8012   0.819E-01    0.234E+00
DAV:   9    -0.861447838292E+03    0.85450E-04   -0.46932E-03  7796   0.215E-01    0.365E+00
DAV:  10    -0.861448865962E+03   -0.10277E-02   -0.46732E-03  8524   0.166E-01    0.314E+00
DAV:  11    -0.861448160707E+03    0.70525E-03   -0.20100E-03  8436   0.129E-01    0.181E+00
DAV:  12    -0.861448284987E+03   -0.12428E-03   -0.55328E-04  7748   0.116E-01    0.208E+00
DAV:  13    -0.861448288596E+03   -0.36094E-05   -0.15953E-04  6428   0.292E-02    0.214E+00
DAV:  14    -0.861448436863E+03   -0.14827E-03   -0.39708E-05  4916   0.238E-02    0.240E+00
DAV:  15    -0.861447863677E+03    0.57319E-03   -0.51465E-05  5548   0.709E-02    0.166E+00
DAV:  16    -0.861447164898E+03    0.69878E-03   -0.12950E-04  6940   0.648E-02    0.738E-01
DAV:  17    -0.861446620856E+03    0.54404E-03   -0.32255E-04  6020   0.336E-02    0.372E-01
DAV:  18    -0.861446656088E+03   -0.35232E-04   -0.36136E-05  4548   0.316E-02    0.314E-01
DAV:  19    -0.861446609839E+03    0.46250E-04   -0.97774E-06  3708   0.257E-02    0.375E-01
DAV:  20    -0.861446642472E+03   -0.32633E-04   -0.11896E-05  3684   0.289E-02    0.314E-01
DAV:  21    -0.861446674104E+03   -0.31632E-04   -0.37698E-05  4268   0.179E-02    0.269E-01
DAV:  22    -0.861446678384E+03   -0.42794E-05   -0.88085E-06  3124   0.136E-02
   1 F= -.86144668E+03 E0= -.86144668E+03  d E =-.651806E-33

S105, as DFT relaxed it:
Cm; a 51.770, b 4.387, c 6.509, α 90.0, β 92.9, γ 90.0
Na 2a 0.519 0.000 0.296
Na 2a 0.605 0.000 0.317
Na 2a 0.641 0.500 0.836
Li 2a 0.557 0.500 0.848
Ga 2a 0.699 0.000 0.313
Ga 2a 0.721 0.500 0.655
Cu 2a 0.931 0.000 0.435
Cu 2a 0.849 0.000 0.387
Cu 2a 0.764 0.000 0.233
Ag 2a 0.798 0.500 0.816
Ag 2a 0.885 0.500 0.908
Ag 2a 0.970 0.500 0.944
I 2a 0.811 0.000 0.111
I 2a 0.520 0.000 0.781
I 2a 0.845 0.500 0.602
I 2a 0.929 0.500 0.654
I 2a 0.891 0.000 0.183
I 2a 0.973 0.000 0.234
I 2a 0.561 0.500 0.294
I 2a 0.764 0.000 0.626
I 2a 0.599 0.000 0.814
I 2a 0.684 0.000 0.866
I 2a 0.650 0.500 0.343
I 2a 0.740 0.500 0.108
Na has 6 I at 3.10–3.36 Å; Li has 5 I at 2.90–3.10 Å; Ga has 5 I at 2.97–3.41 Å; Cu has 4 I at 2.56–2.63 Å; Ag has 4 or 5 I at 2.77–3.04 Å.

The relaxation of S105 on the coarser k-mesh, printed by the script:
step   energy/eV  volume/Å³  force/(eV/Å)  pressure/GPa  cycles
   1  -430.49174    738.908        0.2011         0.113      23
   2   -430.4737    724.225        0.2044           0.6      21
   3  -430.52752    739.158        0.0666        -0.018      14
   4  -430.52913    738.283        0.0211         0.032      15

VASP's OSZICAR for S105, on the final 5×4×1 k-mesh:
       N       E                     dE             d eps       ncg     rms          rms(c)
DAV:   1    -0.430948347190E+03   -0.43095E+03   -0.81190E+00  4628   0.196E+01    0.642E+00
DAV:   2    -0.430689787651E+03    0.25856E+00   -0.33113E+00  4324   0.234E+01    0.491E+00
DAV:   3    -0.430688569545E+03    0.12181E-02   -0.84012E-01  5460   0.709E+00    0.332E+00
DAV:   4    -0.430690385792E+03   -0.18162E-02   -0.11467E-01  5420   0.173E+00    0.288E+00
DAV:   5    -0.430693830755E+03   -0.34450E-02   -0.29090E-02  5548   0.160E+00    0.239E+00
DAV:   6    -0.430693409374E+03    0.42138E-03   -0.47906E-02  5108   0.208E+00    0.150E+00
DAV:   7    -0.430691229378E+03    0.21800E-02   -0.34428E-02  5292   0.158E+00    0.620E-01
DAV:   8    -0.430692529550E+03   -0.13002E-02   -0.22871E-02  5596   0.927E-01    0.328E-01
DAV:   9    -0.430692936193E+03   -0.40664E-03   -0.71250E-03  5116   0.780E-01    0.630E-01
DAV:  10    -0.430692771960E+03    0.16423E-03   -0.16776E-03  5164   0.170E-01    0.776E-02
DAV:  11    -0.430693140589E+03   -0.36863E-03   -0.98102E-04  4636   0.291E-01    0.758E-01
DAV:  12    -0.430693323471E+03   -0.18288E-03   -0.47049E-04  4932   0.626E-02    0.113E+00
DAV:  13    -0.430693389809E+03   -0.66338E-04   -0.92369E-05  3948   0.363E-02    0.119E+00
DAV:  14    -0.430692880118E+03    0.50969E-03   -0.13154E-04  4076   0.105E-01    0.267E-01
DAV:  15    -0.430692974742E+03   -0.94624E-04   -0.46537E-05  3724   0.571E-02    0.467E-01
DAV:  16    -0.430692933561E+03    0.41181E-04   -0.12712E-05  2668   0.174E-02    0.376E-01
DAV:  17    -0.430692874014E+03    0.59547E-04   -0.73100E-06  2356   0.193E-02    0.251E-01
DAV:  18    -0.430692861127E+03    0.12887E-04   -0.68988E-06  2164   0.178E-02    0.221E-01
DAV:  19    -0.430692830718E+03    0.30409E-04   -0.14099E-05  2460   0.126E-02    0.121E-01
DAV:  20    -0.430692806180E+03    0.24538E-04   -0.40134E-06  1964   0.154E-02    0.649E-02
DAV:  21    -0.430692806467E+03   -0.28687E-06   -0.31047E-06  1884   0.968E-03
   1 F= -.43069281E+03 E0= -.43069281E+03  d E =-.381709E-33

S227, as DFT relaxed it:
P1; a 4.324, b 6.322, c 26.611, α 89.6, β 90.0, γ 90.0
Na 0.473 0.249 0.938
Na 0.473 0.240 0.112
Na 0.973 0.745 0.024
Li 0.972 0.778 0.860
Ga 0.472 0.240 0.291
Ga 0.972 0.738 0.203
Cu 0.971 0.471 0.775
Cu 0.971 0.485 0.624
Cu 0.471 0.981 0.700
Ag 0.472 0.973 0.538
Ag 0.472 0.273 0.456
Ag 0.972 0.772 0.374
I 0.972 0.272 0.540
I 0.473 0.746 0.935
I 0.471 0.717 0.625
I 0.471 0.713 0.776
I 0.971 0.215 0.698
I 0.973 0.233 0.854
I 0.973 0.244 0.025
I 0.472 0.738 0.450
I 0.473 0.740 0.110
I 0.472 0.737 0.294
I 0.973 0.237 0.199
I 0.972 0.247 0.380
Na has 6 I at 3.10–3.21 Å; Li has 6 I at 2.88–3.45 Å; Ga has 6 I at 3.14–3.28 Å; Cu has 4 I at 2.59–2.65 Å; Ag has 4 or 6 I at 2.79–3.39 Å.

The relaxation of S227 on the coarser k-mesh, printed by the script:
step   energy/eV  volume/Å³  force/(eV/Å)  pressure/GPa  cycles
   1  -430.24685    729.843        0.2529         0.241      22
   2  -430.23935    744.536        0.2452        -0.256      14
   3   -430.3028    733.176        0.0309         0.024      14
   4  -430.65253    733.176        0.1187        -0.169      27
   5  -430.64502    718.606        0.1192         0.423      13
   6  -430.69065    727.465        0.0257         0.035      14

VASP's OSZICAR for S227, on the final 5×4×1 k-mesh:
       N       E                     dE             d eps       ncg     rms          rms(c)
DAV:   1    -0.430828693962E+03   -0.43083E+03   -0.69816E+00  4504   0.165E+01    0.532E+00
DAV:   2    -0.430685940852E+03    0.14275E+00   -0.19476E+00  4608   0.159E+01    0.442E+00
DAV:   3    -0.430683011733E+03    0.29291E-02   -0.41821E-01  5232   0.511E+00    0.305E+00
DAV:   4    -0.430687343223E+03   -0.43315E-02   -0.98842E-02  5472   0.199E+00    0.270E+00
DAV:   5    -0.430688541988E+03   -0.11988E-02   -0.21685E-02  5520   0.106E+00    0.229E+00
DAV:   6    -0.430690737195E+03   -0.21952E-02   -0.31227E-02  5384   0.123E+00    0.213E+00
DAV:   7    -0.430690251022E+03    0.48617E-03   -0.20179E-02  5416   0.108E+00    0.647E-01
DAV:   8    -0.430691050125E+03   -0.79910E-03   -0.89034E-03  5328   0.859E-01    0.128E+00
DAV:   9    -0.430691204125E+03   -0.15400E-03   -0.33007E-03  5088   0.157E-01    0.131E+00
DAV:  10    -0.430691523665E+03   -0.31954E-03   -0.77465E-04  4880   0.126E-01    0.186E+00
DAV:  11    -0.430691537398E+03   -0.13733E-04   -0.62723E-04  4432   0.264E-01    0.197E+00
DAV:  12    -0.430691155793E+03    0.38161E-03   -0.35411E-04  5080   0.113E-01    0.117E+00
DAV:  13    -0.430691204716E+03   -0.48924E-04   -0.79870E-05  3648   0.981E-02    0.128E+00
DAV:  14    -0.430690999689E+03    0.20503E-03   -0.32275E-05  3264   0.265E-02    0.864E-01
DAV:  15    -0.430690917323E+03    0.82365E-04   -0.24717E-05  2760   0.669E-02    0.677E-01
DAV:  16    -0.430690828227E+03    0.89096E-04   -0.35509E-05  3064   0.148E-02    0.403E-01
DAV:  17    -0.430690720605E+03    0.10762E-03   -0.39410E-05  2816   0.220E-02    0.832E-02
DAV:  18    -0.430690732032E+03   -0.11426E-04   -0.10582E-05  2240   0.152E-02    0.109E-01
DAV:  19    -0.430690725599E+03    0.64327E-05   -0.50140E-06  1832   0.150E-02
   1 F= -.43069073E+03 E0= -.43069073E+03  d E =-.526778E-25
